# A pull to the peak of the stress for S1: Tl2GaRhF6

Its self-consistent runs, the preliminary ones and those for corrections included. Energies and band edges depend on the cutoff and k-points, and different programs and functionals share no zero. A gap that is reported also takes in k-points off these meshes
| Program | Functional | Cutoff (eV) | Cell | Å³/atom | k-points | Energy (eV) | Band edges on its mesh (eV) | Pressure (GPa) | Largest force (eV/Å) |
| --- | --- | --- | --- | --- | --- | --- | --- | --- | --- |
| Our DFT code | r2scan+rvv10 | 500 | Tl8Ga4Rh4F24 | 15.405 | 19 | −151893.93276 | 7.3509 8.2891 | −0.001 | 0.0018 |
| Our DFT code | r2scan+rvv10 | 500 | Tl8Ga4Rh4F24 | 15.405 | 52 | −151893.93281 | 7.3509 8.2698 | −0.001 | 0.0018 |
| Our DFT code | r2scan+rvv10 | 500 | Tl8Ga4Rh4F24 | 15.405 | 37 | −151893.93278 | 7.3509 8.2966 | −0.001 | 0.0017 |
| Our DFT code | r2scan+rvv10 | 500 | Tl8Ga4Rh4F24 | 15.472 | 31 | −151893.92290 | 7.3070 8.2569 | −0.139 | 0.0020 |
| Our DFT code | r2scan+rvv10 | 500 | Tl8Ga4Rh4F24 | 15.627 | 31 | −151893.90809 | 7.1593 8.0844 | −0.619 | 0.0012 |
| Our DFT code | r2scan+rvv10 | 500 | Tl8Ga4Rh4F24 | 15.627 | 31 | −151893.90508 | 7.1671 8.1081 | −0.729 | 0.0006 |
| Our DFT code | r2scan+rvv10 | 500 | Tl8Ga4Rh4F24 | 15.471 | 31 | −151893.91661 | 7.3089 8.2724 | −0.139 | 0.0008 |
| Our DFT code | r2scan+rvv10 | 500 | Tl8Ga4Rh4F24 | 15.471 | 31 | −151893.91700 | 7.3091 8.2539 | −0.117 | 0.0008 |
| Our DFT code | r2scan+rvv10 | 500 | Tl8Ga4Rh4F24 | 15.471 | 31 | −151893.91835 | 7.3070 8.2730 | −0.133 | 0.0016 |
| Our DFT code | r2scan+rvv10 | 500 | Tl8Ga4Rh4F24 | 15.478 | 31 | −151893.92321 | 7.3021 8.2540 | −0.166 | 0.0014 |
| Our DFT code | r2scan+rvv10 | 500 | Tl8Ga4Rh4F24 | 15.689 | 31 | −151893.78982 | 7.1640 8.0895 | −0.573 | 0.0015 |
| Our DFT code | r2scan+rvv10 | 500 | Tl8Ga4Rh4F24 | 15.700 | 31 | −151893.79008 | 7.1533 8.0754 | −0.596 | 0.0016 |
| Our DFT code | r2scan+rvv10 | 500 | Tl8Ga4Rh4F24 | 15.977 | 31 | −151893.42245 | 6.9739 7.8709 | −1.011 | 0.0019 |
| Our DFT code | r2scan+rvv10 | 500 | Tl8Ga4Rh4F24 | 15.987 | 31 | −151893.42366 | 6.9630 7.8572 | −1.022 | 0.0019 |
| Our DFT code | r2scan+rvv10 | 500 | Tl8Ga4Rh4F24 | 16.253 | 31 | −151892.91902 | 6.7764 7.6624 | −1.314 | 0.0042 |
| Our DFT code | r2scan+rvv10 | 500 | Tl8Ga4Rh4F24 | 16.247 | 31 | −151892.92117 | 6.7770 7.6635 | −1.276 | 0.0109 |
| Our DFT code | r2scan+rvv10 | 500 | Tl8Ga4Rh4F24 | 16.485 | 31 | −151892.33735 | 6.5834 7.4710 | −1.409 | 0.0090 |
| Our DFT code | r2scan+rvv10 | 500 | Tl8Ga4Rh4F24 | 16.495 | 31 | −151892.33827 | 6.5755 7.4629 | −1.427 | 0.0119 |
| Our DFT code | r2scan+rvv10 | 500 | Tl8Ga4Rh4F24 | 16.721 | 31 | −151891.70567 | 6.4074 7.2785 | −1.465 | 0.0035 |
| Our DFT code | r2scan+rvv10 | 500 | Tl8Ga4Rh4F24 | 16.758 | 31 | −151891.70854 | 6.3917 7.2519 | −1.533 | 0.0080 |
| Our DFT code | r2scan+rvv10 | 500 | Tl8Ga4Rh4F24 | 16.859 | 31 | −151891.71861 | 6.3618 7.1862 | −1.662 | 0.0023 |
| Our DFT code | r2scan+rvv10 | 500 | Tl8Ga4Rh4F24 | 16.948 | 31 | −151891.72003 | 6.2977 7.1115 | −1.801 | 0.0104 |
| Our DFT code | r2scan+rvv10 | 500 | Tl8Ga4Rh4F24 | 16.851 | 31 | −151891.72534 | 6.3700 7.1915 | −1.608 | 0.0112 |
| Our DFT code | r2scan+rvv10 | 500 | Tl8Ga4Rh4F24 | 16.829 | 31 | −151891.72767 | 6.3837 7.2067 | −1.576 | 0.0048 |
| Our DFT code | r2scan+rvv10 | 500 | Tl8Ga4Rh4F24 | 16.765 | 31 | −151891.72856 | 6.4250 7.2509 | −1.432 | 0.0087 |
| Our DFT code | r2scan+rvv10 | 500 | Tl8Ga4Rh4F24 | 16.789 | 31 | −151891.72915 | 6.4112 7.2336 | −1.482 | 0.0143 |
| Our DFT code | r2scan+rvv10 | 500 | Tl8Ga4Rh4F24 | 17.049 | 31 | −151891.09432 | 6.2414 7.0018 | −1.581 | 0.0036 |
| Our DFT code | r2scan+rvv10 | 500 | Tl8Ga4Rh4F24 | 16.984 | 31 | −151891.10475 | 6.3013 7.0661 | −1.461 | 0.0084 |
| Our DFT code | r2scan+rvv10 | 500 | Tl8Ga4Rh4F24 | 17.002 | 31 | −151891.10787 | 6.2897 7.0492 | −1.482 | 0.0068 |
| Our DFT code | r2scan+rvv10 | 500 | Tl8Ga4Rh4F24 | 17.011 | 31 | −151891.10881 | 6.2810 7.0340 | −1.480 | 0.0028 |
| Our DFT code | r2scan+rvv10 | 500 | Tl8Ga4Rh4F24 | 17.201 | 31 | −151890.52298 | 6.1475 6.8460 | −1.576 | 0.0047 |
| Our DFT code | r2scan+rvv10 | 500 | Tl8Ga4Rh4F24 | 17.167 | 31 | −151890.52342 | 6.1735 6.8728 | −1.523 | 0.0029 |
| Our DFT code | r2scan+rvv10 | 500 | Tl8Ga4Rh4F24 | 17.292 | 31 | −151889.91035 | 6.1035 6.7605 | −1.375 | 0.0075 |
| Our DFT code | r2scan+rvv10 | 500 | Tl8Ga4Rh4F24 | 17.410 | 31 | −151889.91686 | 6.0355 6.6988 | −1.599 | 0.0060 |
| Our DFT code | r2scan+rvv10 | 500 | Tl8Ga4Rh4F24 | 17.392 | 31 | −151889.92037 | 6.0466 6.7021 | −1.547 | 0.0089 |
| Our DFT code | r2scan+rvv10 | 500 | Tl8Ga4Rh4F24 | 17.596 | 31 | −151889.33711 | 5.9348 6.5270 | −1.337 | 0.0045 |
| Our DFT code | r2scan+rvv10 | 500 | Tl8Ga4Rh4F24 | 17.656 | 31 | −151889.34115 | 5.8981 6.4771 | −1.388 | 0.0068 |
| Our DFT code | r2scan+rvv10 | 500 | Tl8Ga4Rh4F24 | 17.688 | 31 | −151889.34207 | 5.8798 6.4537 | −1.408 | 0.0027 |
| Our DFT code | r2scan+rvv10 | 500 | Tl8Ga4Rh4F24 | 17.542 | 31 | −151889.62357 | 5.9591 6.5737 | −1.519 | 0.0044 |
